# Thermal expansion and heat capacity: Hg2Ge3Ru3Pb4F44, polymorph S150

The nominal charges in Hg2Ge3Ru3Pb4F44 are Hg +2, Ge +4, Ru +4, Pb +4 and F -1.

The phonons here are calculated in the learned interatomic potential that was used for the structure search.

## Polymorph S150

The structure (P1, 56 atoms) was taken from DFT and relaxed again in the learned potential, since phonons need a structure at rest in the forces that are used. Its volume went from 13.851 to 14.189 Å³ per atom, a change of 2.4%, and the furthest that an atom moved within the cell was 0.585 Å. The conventional cell is then a = 7.579, b = 8.243 and c = 13.191 Å, with α = 86.3°, β = 79.5° and γ = 78.8°.

The force constants come from moving each of the 56 atoms of the primitive cell by ±0.02 Å along three axes, in a supercell of 448 atoms whose shortest repeat is 18.6 Å. On a mesh of 8×8×4 wave vectors, which avoids Γ, the frequencies reach 24.55 THz and average 8.78 THz. As interpolated, the lowest is imaginary, at 0.20i THz, and the 0.04% of the modes that are imaginary or under 0.1 THz are left out of every sum.

The softest interpolated modes were calculated again in supercells that hold their wave vectors, which are given in the conventional cell's reciprocal axes.

| q | Atoms in the supercell | Lowest mode as interpolated (THz) | Calculated directly (THz) |
| --- | --- | --- | --- |
| (0, 0, 1/2) | 112 | 0.26i | 0.43 |
| (1/8, 0, 1/2) | 448 | 0.27i | 0.42 |

The harmonic modes give the following.

| T (K) | Heat capacity at a fixed cell (J/(K mol of atoms)) | Vibrational entropy (J/(K mol of atoms)) |
| --- | --- | --- |
| 50 | 5.62 | 3.87 |
| 100 | 11.01 | 9.53 |
| 150 | 14.70 | 14.73 |
| 200 | 17.28 | 19.34 |
| 250 | 19.11 | 23.40 |
| 300 | 20.41 | 27.00 |
| 350 | 21.36 | 30.22 |
| 400 | 22.05 | 33.12 |
| 450 | 22.57 | 35.75 |
| 500 | 22.97 | 38.15 |
| 600 | 23.52 | 42.39 |
| 700 | 23.87 | 46.05 |
| 800 | 24.11 | 49.25 |
| 900 | 24.27 | 52.10 |
| 1000 | 24.39 | 54.66 |

As a test, six supercells were drawn from the harmonic phonons' own distribution of displacements, with zero-point motion. This is the rms force that the harmonic constants miss in them, as a share of the whole, at the first of 100, 300 and 600 K where it passes 40%. A large share need not shift an element's mean frequency much.

| T (K) | All atoms of S150 | F | Ge | Ru | Hg | Pb |
| --- | --- | --- | --- | --- | --- | --- |
| 300 | 39% | 42% | 35% | 30% | 61% | 37% |
| 600 | 64% | 65% | 44% | 40% | 89% | 71% |

Polymorph S150's thermal expansion couldn't be calculated. To first order, warming to 300 K would strain it by 0.1% in the mean and 3.3% along one direction, and that theory is used only up to 1.7% and 3%. On the 8×8×4 mesh that gives the expansion, which can miss softer modes between its points, its lowest interpolated branch reaches 0.20i THz, and so soft a branch can make the strains from warming far too large. For these phonons DFT's structure of S150 was relaxed afresh in the learned potential, which changed it by 2.4% in volume and up to 0.58 Å in an atom's place. The phonons are those of the result, which can differ from the search's structure too. With the force constants interpolated between the supercell's own wave vectors, S150 has imaginary modes down to 0.27i THz, which are left out of any sum that meets them. At q = (1/8, 0, 1/2) in the conventional cell's reciprocal axes, interpolation gives 0.27i THz, and a supercell that holds that wave vector gives 0.42 THz. So that mode is an artefact of the interpolation. The potential has no spins, so magnetic order, its heat capacity and its coupling to the lattice are left out. In S150 64% of the rms force at 600 K isn't harmonic, so its values at that temperature and above are rough. For Hg in S150 61% of the rms force isn't harmonic at 300 K, so that element's motion is rough from there. No separate long-range electric term is added to the phonons, so the splitting of longitudinal from transverse optical modes is missing at Γ and rough near it. Values above room temperature assume that the phase survives.
